# Thermal expansion and heat capacity: MnAg2B12O21, polymorph S11

The nominal charges in MnAg2B12O21 are Mn +2, Ag +2, B +3 and O -2.

Thermal expansion and heat capacity of polymorph S11, from harmonic phonons in the learned potential
| At 300 K | Value | Error bar | The bar covers |
| --- | --- | --- | --- |
| Volume expansion, first order (10⁻⁶/K) | 35.9 | ±2.2 | supercell, mesh and strain; the two theories; the potential against DFT |
| Volume expansion, quasi-harmonic over volume (10⁻⁶/K) | 34.6 | ±1.9 | the two theories; the fit's range; the potential against DFT |
| Grüneisen parameter, αBV/Cv | 0.46 | ±0.03 | supercell, mesh and strain; the two theories; the potential against DFT |
| Cp (J/(K mol of atoms)) | 13.47 | ±0.01 | supercell, mesh and strain; the expansion's bar |
| Vibrational entropy (J/(K mol of atoms)) | 14.12 | ±0.49 | supercell, mesh and strain; the potential against DFT |
| Static bulk modulus (GPa) | 26.7 | ±1.0 | supercell, mesh and strain; the potential against DFT |
| Bulk modulus, quasi-harmonic over volume (GPa) | 25.1 | ±1.0 | the fit's range; the potential against DFT |
| Cp (J/(g K)) | 0.658 | ±0.001 | supercell, mesh and strain; the expansion's bar |
| Debye temperature of the hot limit, from the mean square frequency (K) | 1463 | not calculated | nothing |

Linear expansion of S11 at 300 K, to first order (10⁻⁶/K)
| Run | Along a | Along b | Along c | Least principal value | Middle | Greatest |
| --- | --- | --- | --- | --- | --- | --- |
| Main | −0.3 | 26.7 | 13.3 | −7.9 | −0.5 | 44.3 |
| Repeated with other settings | 0.4 | 25.6 | 14.9 | −8.2 | −0.6 | 45.8 |

Against temperature
| T (K) | Volume expansion, first order (10⁻⁶/K) | Volume expansion, quasi-harmonic over volume (10⁻⁶/K) | Cp, first order (J/(g K)) | Bulk modulus, quasi-harmonic over volume (GPa) |
| --- | --- | --- | --- | --- |
| 100 | 23.0 | 23.0 | 0.263 | 25.5 |
| 200 | 32.2 | 31.5 | 0.482 | 25.3 |
| 300 | 35.9 | 34.6 | 0.658 | 25.1 |
| 400 | 38.1 | 36.1 | 0.794 | 24.9 |
| 600 | 40.4 | 36.9 | 0.970 | 24.7 |

Sources of the error bar on the first-order volume expansion of S11, added in quadrature
| Source | Arithmetic | Change (10⁻⁶/K) |
| --- | --- | --- |
| supercell, mesh and strain | 37.01 − 35.92 | 1.09 |
| the two theories | 34.64 − 35.92 | −1.28 |
| the potential against DFT | 35.92 × (1.04²/1.04 − 1) | 1.44 |

Limits and warnings
No bar covers anharmonicity beyond the quasi-harmonic level or the functional's error. The test against DFT enters only as overall ratios of the forces in a fixed cell, and strains nothing, so the potential's error can be far over these bars, most of all in the bulk modulus.
The potential has no spins, so magnetic order, its heat capacity and its coupling to the lattice are left out.
For Ag in S11 62% of the rms force isn't harmonic at 600 K, so that element's motion is rough from there.
No separate long-range electric term is added to the phonons, so the splitting of longitudinal from transverse optical modes is missing at Γ and rough near it.
Values above room temperature assume that the phase survives.

Wall time and hardware
The relaxation and the phonons at rest, under strain and at each volume, with their tests, in the learned potential, for S11 (36 atoms in the cell): 275 s on one H100 and 20 CPU cores, both shared with up to five other calculations.
